# Phonons of F2-1 in DFT: CrGaPRu3O9

Calculated with VASP (r²SCAN+rVV10) and phonopy.

## The displacements

| Run | Atom | Displacement (Å) | Energy above the undisplaced cell (meV) | Restoring force over displacement (eV/Å²) | Electronic steps |
| --- | --- | --- | --- | --- | --- |
| 1 | O 1 | 0.0200 −0.0000 −0.0000 | 5.56 | 26.940 | 40 |
| 2 | O 1 | −0.0071 0.0187 0.0001 | 3.19 | 15.637 | 35 |
| 3 | O 1 | −0.0035 −0.0024 0.0195 | 3.14 | 15.857 | 34 |
| 4 | O 2 | 0.0200 −0.0000 −0.0000 | 5.57 | 27.660 | 30 |
| 5 | O 2 | −0.0071 0.0187 0.0001 | 2.97 | 14.991 | 33 |
| 6 | O 2 | −0.0035 −0.0024 0.0195 | 2.81 | 13.617 | 43 |
| 7 | O 3 | 0.0200 −0.0000 −0.0000 | 6.19 | 31.170 | 38 |
| 8 | O 3 | −0.0071 0.0187 0.0001 | 2.21 | 10.641 | 38 |
| 9 | O 3 | −0.0035 −0.0024 0.0195 | 2.87 | 14.233 | 31 |
| 10 | O 4 | 0.0200 −0.0000 −0.0000 | 3.22 | 16.081 | 37 |
| 11 | O 4 | −0.0071 0.0187 0.0001 | 5.58 | 28.040 | 31 |
| 12 | O 4 | −0.0035 −0.0024 0.0195 | 5.52 | 27.499 | 32 |
| 13 | O 5 | 0.0200 −0.0000 −0.0000 | 2.49 | 11.889 | 42 |
| 14 | O 5 | −0.0071 0.0187 0.0001 | 7.57 | 37.789 | 36 |
| 15 | O 5 | −0.0035 −0.0024 0.0195 | 2.98 | 14.643 | 29 |
| 16 | O 6 | 0.0200 −0.0000 −0.0000 | 2.93 | 14.118 | 36 |
| 17 | O 6 | −0.0071 0.0187 0.0001 | 3.06 | 14.832 | 36 |
| 18 | O 6 | −0.0035 −0.0024 0.0195 | 2.74 | 13.555 | 30 |
| 19 | O 7 | 0.0200 −0.0000 −0.0000 | 2.67 | 13.474 | 32 |
| 20 | O 7 | −0.0071 0.0187 0.0001 | 3.12 | 15.184 | 36 |
| 21 | O 7 | −0.0035 −0.0024 0.0195 | 5.59 | 27.181 | 40 |
| 22 | O 8 | 0.0200 −0.0000 −0.0000 | 1.65 | 8.372 | 33 |
| 23 | O 8 | −0.0071 0.0187 0.0001 | 5.60 | 27.374 | 36 |
| 24 | O 8 | −0.0035 −0.0024 0.0195 | 4.92 | 24.723 | 31 |
| 25 | O 9 | 0.0200 −0.0000 −0.0000 | 1.14 | 5.847 | 34 |
| 26 | O 9 | −0.0071 0.0187 0.0001 | 3.98 | 19.480 | 41 |
| 27 | O 9 | −0.0035 −0.0024 0.0195 | 3.47 | 16.694 | 34 |
| 28 | O 10 | 0.0200 −0.0000 −0.0000 | 3.60 | 17.141 | 42 |
| 29 | O 10 | −0.0071 0.0187 0.0001 | 3.20 | 15.650 | 39 |
| 30 | O 10 | −0.0035 −0.0024 0.0195 | 2.72 | 13.492 | 30 |
| 31 | O 11 | 0.0200 −0.0000 −0.0000 | 2.43 | 12.074 | 34 |
| 32 | O 11 | −0.0071 0.0187 0.0001 | 2.36 | 11.233 | 33 |
| 33 | O 11 | −0.0035 −0.0024 0.0195 | 2.13 | 10.923 | 33 |
| 34 | O 12 | 0.0200 −0.0000 −0.0000 | 7.50 | 36.894 | 33 |
| 35 | O 12 | −0.0071 0.0187 0.0001 | 2.38 | 12.245 | 29 |
| 36 | O 12 | −0.0035 −0.0024 0.0195 | 3.01 | 13.950 | 39 |
| 37 | O 13 | 0.0200 −0.0000 −0.0000 | 3.71 | 18.280 | 43 |
| 38 | O 13 | −0.0071 0.0187 0.0001 | 3.79 | 19.074 | 33 |
| 39 | O 13 | −0.0035 −0.0024 0.0195 | 3.82 | 18.413 | 40 |
| 40 | O 14 | 0.0200 −0.0000 −0.0000 | 3.50 | 17.103 | 39 |
| 41 | O 14 | −0.0071 0.0187 0.0001 | 3.48 | 16.625 | 36 |
| 42 | O 14 | −0.0035 −0.0024 0.0195 | 3.45 | 16.954 | 45 |
| 43 | O 15 | 0.0200 −0.0000 −0.0000 | 4.36 | 22.308 | 30 |
| 44 | O 15 | −0.0071 0.0187 0.0001 | 3.95 | 19.503 | 33 |
| 45 | O 15 | −0.0035 −0.0024 0.0195 | 9.39 | 45.137 | 37 |
| 46 | O 16 | 0.0200 −0.0000 −0.0000 | 2.54 | 13.053 | 30 |
| 47 | O 16 | −0.0071 0.0187 0.0001 | 2.72 | 13.034 | 49 |
| 48 | O 16 | −0.0035 −0.0024 0.0195 | 3.17 | 15.868 | 35 |
| 49 | O 17 | 0.0200 −0.0000 −0.0000 | 2.77 | 14.577 | 32 |
| 50 | O 17 | −0.0071 0.0187 0.0001 | 3.03 | 14.138 | 48 |
| 51 | O 17 | −0.0035 −0.0024 0.0195 | 2.99 | 15.109 | 30 |
| 52 | O 18 | 0.0200 −0.0000 −0.0000 | 5.65 | 27.022 | 41 |
| 53 | O 18 | −0.0071 0.0187 0.0001 | 7.67 | 38.280 | 41 |
| 54 | O 18 | −0.0035 −0.0024 0.0195 | 4.12 | 20.313 | 37 |
| 55 | O 19 | 0.0200 −0.0000 −0.0000 | 5.11 | 25.368 | 33 |
| 56 | O 19 | −0.0071 0.0187 0.0001 | 3.09 | 15.565 | 35 |
| 57 | O 19 | −0.0035 −0.0024 0.0195 | 3.12 | 15.207 | 37 |
| 58 | O 20 | 0.0200 −0.0000 −0.0000 | 5.33 | 26.449 | 33 |
| 59 | O 20 | −0.0071 0.0187 0.0001 | 3.00 | 14.423 | 36 |
| 60 | O 20 | −0.0035 −0.0024 0.0195 | 2.63 | 12.876 | 33 |
| 61 | O 21 | 0.0200 −0.0000 −0.0000 | 5.91 | 30.247 | 30 |
| 62 | O 21 | −0.0071 0.0187 0.0001 | 2.16 | 10.984 | 31 |
| 63 | O 21 | −0.0035 −0.0024 0.0195 | 3.17 | 15.919 | 33 |
| 64 | O 22 | 0.0200 −0.0000 −0.0000 | 3.16 | 15.865 | 29 |
| 65 | O 22 | −0.0071 0.0187 0.0001 | 5.41 | 27.126 | 33 |
| 66 | O 22 | −0.0035 −0.0024 0.0195 | 5.32 | 26.520 | 34 |
| 67 | O 23 | 0.0200 −0.0000 −0.0000 | 2.30 | 11.412 | 32 |
| 68 | O 23 | −0.0071 0.0187 0.0001 | 7.58 | 38.033 | 40 |
| 69 | O 23 | −0.0035 −0.0024 0.0195 | 2.99 | 15.160 | 33 |
| 70 | O 24 | 0.0200 −0.0000 −0.0000 | 3.04 | 14.881 | 33 |
| 71 | O 24 | −0.0071 0.0187 0.0001 | 3.16 | 15.379 | 44 |
| 72 | O 24 | −0.0035 −0.0024 0.0195 | 2.77 | 14.244 | 28 |
| 73 | O 25 | 0.0200 −0.0000 −0.0000 | 2.66 | 12.737 | 36 |
| 74 | O 25 | −0.0071 0.0187 0.0001 | 3.45 | 17.271 | 31 |
| 75 | O 25 | −0.0035 −0.0024 0.0195 | 5.69 | 27.856 | 31 |
| 76 | O 26 | 0.0200 −0.0000 −0.0000 | 1.56 | 6.982 | 40 |
| 77 | O 26 | −0.0071 0.0187 0.0001 | 5.55 | 27.674 | 33 |
| 78 | O 26 | −0.0035 −0.0024 0.0195 | 5.18 | 25.643 | 42 |
| 79 | O 27 | 0.0200 −0.0000 −0.0000 | 1.31 | 6.134 | 39 |
| 80 | O 27 | −0.0071 0.0187 0.0001 | 3.16 | 16.001 | 32 |
| 81 | O 27 | −0.0035 −0.0024 0.0195 | 2.47 | 12.102 | 31 |
| 82 | O 28 | 0.0200 −0.0000 −0.0000 | 3.16 | 14.871 | 43 |
| 83 | O 28 | −0.0071 0.0187 0.0001 | 2.94 | 14.296 | 45 |
| 84 | O 28 | −0.0035 −0.0024 0.0195 | 2.40 | 12.113 | 31 |
| 85 | O 29 | 0.0200 −0.0000 −0.0000 | 3.38 | 15.902 | 39 |
| 86 | O 29 | −0.0071 0.0187 0.0001 | 2.49 | 12.724 | 33 |
| 87 | O 29 | −0.0035 −0.0024 0.0195 | 2.52 | 12.307 | 31 |
| 88 | O 30 | 0.0200 −0.0000 −0.0000 | 7.62 | 37.219 | 29 |
| 89 | O 30 | −0.0071 0.0187 0.0001 | 2.46 | 12.050 | 37 |
| 90 | O 30 | −0.0035 −0.0024 0.0195 | 3.11 | 14.816 | 39 |
| 91 | O 31 | 0.0200 −0.0000 −0.0000 | 3.78 | 18.622 | 36 |
| 92 | O 31 | −0.0071 0.0187 0.0001 | 3.78 | 18.938 | 30 |
| 93 | O 31 | −0.0035 −0.0024 0.0195 | 3.66 | 18.363 | 31 |
| 94 | O 32 | 0.0200 −0.0000 −0.0000 | 3.26 | 16.668 | 31 |
| 95 | O 32 | −0.0071 0.0187 0.0001 | 3.46 | 16.277 | 42 |
| 96 | O 32 | −0.0035 −0.0024 0.0195 | 3.32 | 16.526 | 40 |
| 97 | O 33 | 0.0200 −0.0000 −0.0000 | 4.77 | 23.409 | 41 |
| 98 | O 33 | −0.0071 0.0187 0.0001 | 3.96 | 19.394 | 34 |
| 99 | O 33 | −0.0035 −0.0024 0.0195 | 9.88 | 47.989 | 38 |
| 100 | O 34 | 0.0200 −0.0000 −0.0000 | 1.97 | 10.128 | 32 |
| 101 | O 34 | −0.0071 0.0187 0.0001 | 2.47 | 11.730 | 36 |
| 102 | O 34 | −0.0035 −0.0024 0.0195 | 3.27 | 16.368 | 33 |
| 103 | O 35 | 0.0200 −0.0000 −0.0000 | 2.91 | 14.646 | 34 |
| 104 | O 35 | −0.0071 0.0187 0.0001 | 2.89 | 14.244 | 33 |
| 105 | O 35 | −0.0035 −0.0024 0.0195 | 2.88 | 14.697 | 31 |
| 106 | O 36 | 0.0200 −0.0000 −0.0000 | 6.12 | 30.036 | 34 |
| 107 | O 36 | −0.0071 0.0187 0.0001 | 8.47 | 42.694 | 36 |
| 108 | O 36 | −0.0035 −0.0024 0.0195 | 3.78 | 18.156 | 41 |
| 109 | P 37 | 0.0200 −0.0000 −0.0000 | 12.45 | 62.345 | 36 |
| 110 | P 37 | −0.0071 0.0187 0.0001 | 10.69 | 52.848 | 29 |
| 111 | P 37 | −0.0035 −0.0024 0.0195 | 12.76 | 64.876 | 30 |
| 112 | P 38 | 0.0200 −0.0000 −0.0000 | 11.35 | 56.921 | 34 |
| 113 | P 38 | −0.0071 0.0187 0.0001 | 12.81 | 63.778 | 31 |
| 114 | P 38 | −0.0035 −0.0024 0.0195 | 11.37 | 56.510 | 35 |
| 115 | P 39 | 0.0200 −0.0000 −0.0000 | 12.32 | 61.479 | 40 |
| 116 | P 39 | −0.0071 0.0187 0.0001 | 10.83 | 53.598 | 37 |
| 117 | P 39 | −0.0035 −0.0024 0.0195 | 13.22 | 66.896 | 33 |
| 118 | P 40 | 0.0200 −0.0000 −0.0000 | 11.45 | 57.353 | 31 |
| 119 | P 40 | −0.0071 0.0187 0.0001 | 13.34 | 66.121 | 32 |
| 120 | P 40 | −0.0035 −0.0024 0.0195 | 11.44 | 57.466 | 31 |
| 121 | Cr 41 | 0.0200 −0.0000 −0.0000 | 5.03 | 24.291 | 39 |
| 122 | Cr 41 | −0.0071 0.0187 0.0001 | 3.58 | 18.049 | 35 |
| 123 | Cr 41 | −0.0035 −0.0024 0.0195 | 3.92 | 19.134 | 38 |
| 124 | Cr 42 | 0.0200 −0.0000 −0.0000 | 4.77 | 23.583 | 34 |
| 125 | Cr 42 | −0.0071 0.0187 0.0001 | 4.08 | 20.129 | 32 |
| 126 | Cr 42 | −0.0035 −0.0024 0.0195 | 3.49 | 16.455 | 35 |
| 127 | Cr 43 | 0.0200 −0.0000 −0.0000 | 3.69 | 18.203 | 35 |
| 128 | Cr 43 | −0.0071 0.0187 0.0001 | 3.95 | 18.937 | 39 |
| 129 | Cr 43 | −0.0035 −0.0024 0.0195 | 4.41 | 21.885 | 32 |
| 130 | Cr 44 | 0.0200 −0.0000 −0.0000 | 3.67 | 18.063 | 32 |
| 131 | Cr 44 | −0.0071 0.0187 0.0001 | 4.48 | 21.736 | 38 |
| 132 | Cr 44 | −0.0035 −0.0024 0.0195 | 4.54 | 22.512 | 38 |
| 133 | Ga 45 | 0.0200 −0.0000 −0.0000 | 3.53 | 16.675 | 38 |
| 134 | Ga 45 | −0.0071 0.0187 0.0001 | 4.08 | 19.903 | 49 |
| 135 | Ga 45 | −0.0035 −0.0024 0.0195 | 2.69 | 13.033 | 41 |
| 136 | Ga 46 | 0.0200 −0.0000 −0.0000 | 2.75 | 15.399 | 40 |
| 137 | Ga 46 | −0.0071 0.0187 0.0001 | 3.93 | 17.152 | 38 |
| 138 | Ga 46 | −0.0035 −0.0024 0.0195 | 4.14 | 21.519 | 38 |
| 139 | Ga 47 | 0.0200 −0.0000 −0.0000 | 3.48 | 17.051 | 39 |
| 140 | Ga 47 | −0.0071 0.0187 0.0001 | 3.13 | 15.822 | 35 |
| 141 | Ga 47 | −0.0035 −0.0024 0.0195 | 3.69 | 17.214 | 38 |
| 142 | Ga 48 | 0.0200 −0.0000 −0.0000 | 3.44 | 16.927 | 37 |
| 143 | Ga 48 | −0.0071 0.0187 0.0001 | 3.98 | 19.533 | 35 |
| 144 | Ga 48 | −0.0035 −0.0024 0.0195 | 2.96 | 13.987 | 39 |
| 145 | Ru 49 | 0.0200 −0.0000 −0.0000 | 7.21 | 36.267 | 34 |
| 146 | Ru 49 | −0.0071 0.0187 0.0001 | 5.54 | 26.851 | 33 |
| 147 | Ru 49 | −0.0035 −0.0024 0.0195 | 6.19 | 30.077 | 30 |
| 148 | Ru 50 | 0.0200 −0.0000 −0.0000 | 5.44 | 27.020 | 42 |
| 149 | Ru 50 | −0.0071 0.0187 0.0001 | 5.81 | 28.299 | 36 |
| 150 | Ru 50 | −0.0035 −0.0024 0.0195 | 5.49 | 27.763 | 36 |
| 151 | Ru 51 | 0.0200 −0.0000 −0.0000 | 4.92 | 23.946 | 35 |
| 152 | Ru 51 | −0.0071 0.0187 0.0001 | 6.47 | 31.928 | 35 |
| 153 | Ru 51 | −0.0035 −0.0024 0.0195 | 5.82 | 29.202 | 32 |
| 154 | Ru 52 | 0.0200 −0.0000 −0.0000 | 4.70 | 21.509 | 38 |
| 155 | Ru 52 | −0.0071 0.0187 0.0001 | 4.97 | 25.300 | 36 |
| 156 | Ru 52 | −0.0035 −0.0024 0.0195 | 6.28 | 30.722 | 33 |
| 157 | Ru 53 | 0.0200 −0.0000 −0.0000 | 5.76 | 28.569 | 33 |
| 158 | Ru 53 | −0.0071 0.0187 0.0001 | 4.81 | 22.584 | 38 |
| 159 | Ru 53 | −0.0035 −0.0024 0.0195 | 4.02 | 19.962 | 33 |
| 160 | Ru 54 | 0.0200 −0.0000 −0.0000 | 5.92 | 29.570 | 33 |
| 161 | Ru 54 | −0.0071 0.0187 0.0001 | 6.13 | 30.357 | 41 |
| 162 | Ru 54 | −0.0035 −0.0024 0.0195 | 5.56 | 27.360 | 37 |
| 163 | Ru 55 | 0.0200 −0.0000 −0.0000 | 7.45 | 37.281 | 32 |
| 164 | Ru 55 | −0.0071 0.0187 0.0001 | 6.01 | 30.655 | 31 |
| 165 | Ru 55 | −0.0035 −0.0024 0.0195 | 5.88 | 29.578 | 43 |
| 166 | Ru 56 | 0.0200 −0.0000 −0.0000 | 4.82 | 23.270 | 40 |
| 167 | Ru 56 | −0.0071 0.0187 0.0001 | 5.91 | 28.929 | 40 |
| 168 | Ru 56 | −0.0035 −0.0024 0.0195 | 5.88 | 28.758 | 42 |
| 169 | Ru 57 | 0.0200 −0.0000 −0.0000 | 4.92 | 23.152 | 42 |
| 170 | Ru 57 | −0.0071 0.0187 0.0001 | 5.71 | 29.099 | 31 |
| 171 | Ru 57 | −0.0035 −0.0024 0.0195 | 5.79 | 28.246 | 37 |
| 172 | Ru 58 | 0.0200 −0.0000 −0.0000 | 3.98 | 20.503 | 33 |
| 173 | Ru 58 | −0.0071 0.0187 0.0001 | 5.10 | 25.169 | 35 |
| 174 | Ru 58 | −0.0035 −0.0024 0.0195 | 5.67 | 28.075 | 31 |
| 175 | Ru 59 | 0.0200 −0.0000 −0.0000 | 5.91 | 28.857 | 34 |
| 176 | Ru 59 | −0.0071 0.0187 0.0001 | 4.70 | 21.871 | 37 |
| 177 | Ru 59 | −0.0035 −0.0024 0.0195 | 4.73 | 23.528 | 39 |
| 178 | Ru 60 | 0.0200 −0.0000 −0.0000 | 6.16 | 30.191 | 38 |
| 179 | Ru 60 | −0.0071 0.0187 0.0001 | 5.75 | 28.739 | 32 |
| 180 | Ru 60 | −0.0035 −0.0024 0.0195 | 5.38 | 26.760 | 41 |
| 181 | O 1 | −0.0200 0.0000 0.0000 | 5.32 | 26.771 | 34 |
| 182 | O 1 | 0.0071 −0.0187 −0.0001 | 3.25 | 16.186 | 31 |
| 183 | O 1 | 0.0035 0.0024 −0.0195 | 3.24 | 15.422 | 40 |
| 184 | O 2 | −0.0200 0.0000 0.0000 | 5.71 | 28.207 | 40 |
| 185 | O 2 | 0.0071 −0.0187 −0.0001 | 3.08 | 15.281 | 30 |
| 186 | O 2 | 0.0035 0.0024 −0.0195 | 2.82 | 13.261 | 42 |
| 187 | O 3 | −0.0200 0.0000 0.0000 | 5.91 | 28.668 | 33 |
| 188 | O 3 | 0.0071 −0.0187 −0.0001 | 2.29 | 11.261 | 37 |
| 189 | O 3 | 0.0035 0.0024 −0.0195 | 2.79 | 13.480 | 43 |
| 190 | O 4 | −0.0200 0.0000 0.0000 | 3.39 | 16.120 | 42 |
| 191 | O 4 | 0.0071 −0.0187 −0.0001 | 5.61 | 28.153 | 32 |
| 192 | O 4 | 0.0035 0.0024 −0.0195 | 5.52 | 27.065 | 40 |
| 193 | O 5 | −0.0200 0.0000 0.0000 | 2.43 | 12.097 | 33 |
| 194 | O 5 | 0.0071 −0.0187 −0.0001 | 7.20 | 34.976 | 41 |
| 195 | O 5 | 0.0035 0.0024 −0.0195 | 2.93 | 14.991 | 36 |
| 196 | O 6 | −0.0200 0.0000 0.0000 | 2.94 | 14.560 | 34 |
| 197 | O 6 | 0.0071 −0.0187 −0.0001 | 2.91 | 14.379 | 30 |
| 198 | O 6 | 0.0035 0.0024 −0.0195 | 2.74 | 13.975 | 32 |
| 199 | O 7 | −0.0200 0.0000 0.0000 | 2.67 | 13.203 | 33 |
| 200 | O 7 | 0.0071 −0.0187 −0.0001 | 3.04 | 14.950 | 31 |
| 201 | O 7 | 0.0035 0.0024 −0.0195 | 5.74 | 28.378 | 37 |
| 202 | O 8 | −0.0200 0.0000 0.0000 | 1.78 | 8.704 | 30 |
| 203 | O 8 | 0.0071 −0.0187 −0.0001 | 5.69 | 28.479 | 33 |
| 204 | O 8 | 0.0035 0.0024 −0.0195 | 4.69 | 23.349 | 32 |
| 205 | O 9 | −0.0200 0.0000 0.0000 | 1.21 | 5.871 | 32 |
| 206 | O 9 | 0.0071 −0.0187 −0.0001 | 3.97 | 19.065 | 40 |
| 207 | O 9 | 0.0035 0.0024 −0.0195 | 3.27 | 16.793 | 33 |
| 208 | O 10 | −0.0200 0.0000 0.0000 | 3.63 | 17.838 | 43 |
| 209 | O 10 | 0.0071 −0.0187 −0.0001 | 3.09 | 14.543 | 48 |
| 210 | O 10 | 0.0035 0.0024 −0.0195 | 2.87 | 14.483 | 33 |
| 211 | O 11 | −0.0200 0.0000 0.0000 | 2.40 | 11.776 | 32 |
| 212 | O 11 | 0.0071 −0.0187 −0.0001 | 2.40 | 11.953 | 36 |
| 213 | O 11 | 0.0035 0.0024 −0.0195 | 2.25 | 10.293 | 41 |
| 214 | O 12 | −0.0200 0.0000 0.0000 | 8.12 | 40.623 | 42 |
| 215 | O 12 | 0.0071 −0.0187 −0.0001 | 2.54 | 11.736 | 40 |
| 216 | O 12 | 0.0035 0.0024 −0.0195 | 2.86 | 14.714 | 33 |
| 217 | O 13 | −0.0200 0.0000 0.0000 | 3.64 | 17.279 | 42 |
| 218 | O 13 | 0.0071 −0.0187 −0.0001 | 4.15 | 20.025 | 40 |
| 219 | O 13 | 0.0035 0.0024 −0.0195 | 3.59 | 17.429 | 41 |
| 220 | O 14 | −0.0200 0.0000 0.0000 | 3.25 | 16.109 | 32 |
| 221 | O 14 | 0.0071 −0.0187 −0.0001 | 3.60 | 17.537 | 41 |
| 222 | O 14 | 0.0035 0.0024 −0.0195 | 3.34 | 16.220 | 38 |
| 223 | O 15 | −0.0200 0.0000 0.0000 | 4.49 | 21.582 | 37 |
| 224 | O 15 | 0.0071 −0.0187 −0.0001 | 3.84 | 18.984 | 35 |
| 225 | O 15 | 0.0035 0.0024 −0.0195 | 9.53 | 48.984 | 30 |
| 226 | O 16 | −0.0200 0.0000 0.0000 | 2.57 | 12.561 | 30 |
| 227 | O 16 | 0.0071 −0.0187 −0.0001 | 2.79 | 13.886 | 33 |
| 228 | O 16 | 0.0035 0.0024 −0.0195 | 3.01 | 14.866 | 33 |
| 229 | O 17 | −0.0200 0.0000 0.0000 | 2.99 | 13.849 | 39 |
| 230 | O 17 | 0.0071 −0.0187 −0.0001 | 2.95 | 15.028 | 33 |
| 231 | O 17 | 0.0035 0.0024 −0.0195 | 2.90 | 14.341 | 33 |
| 232 | O 18 | −0.0200 0.0000 0.0000 | 5.63 | 28.754 | 33 |
| 233 | O 18 | 0.0071 −0.0187 −0.0001 | 7.26 | 35.238 | 38 |
| 234 | O 18 | 0.0035 0.0024 −0.0195 | 4.27 | 21.139 | 30 |
| 235 | O 19 | −0.0200 0.0000 0.0000 | 5.04 | 25.403 | 30 |
| 236 | O 19 | 0.0071 −0.0187 −0.0001 | 3.23 | 16.063 | 31 |
| 237 | O 19 | 0.0035 0.0024 −0.0195 | 3.10 | 14.801 | 43 |
| 238 | O 20 | −0.0200 0.0000 0.0000 | 5.50 | 27.012 | 43 |
| 239 | O 20 | 0.0071 −0.0187 −0.0001 | 3.00 | 14.802 | 36 |
| 240 | O 20 | 0.0035 0.0024 −0.0195 | 2.49 | 12.533 | 30 |
| 241 | O 21 | −0.0200 0.0000 0.0000 | 5.72 | 27.883 | 33 |
| 242 | O 21 | 0.0071 −0.0187 −0.0001 | 2.36 | 11.609 | 34 |
| 243 | O 21 | 0.0035 0.0024 −0.0195 | 3.07 | 15.218 | 34 |
| 244 | O 22 | −0.0200 0.0000 0.0000 | 3.17 | 15.843 | 35 |
| 245 | O 22 | 0.0071 −0.0187 −0.0001 | 5.61 | 27.346 | 42 |
| 246 | O 22 | 0.0035 0.0024 −0.0195 | 5.36 | 26.222 | 42 |
| 247 | O 23 | −0.0200 0.0000 0.0000 | 2.26 | 11.328 | 34 |
| 248 | O 23 | 0.0071 −0.0187 −0.0001 | 7.25 | 35.366 | 34 |
| 249 | O 23 | 0.0035 0.0024 −0.0195 | 3.16 | 15.594 | 32 |
| 250 | O 24 | −0.0200 0.0000 0.0000 | 3.17 | 15.447 | 45 |
| 251 | O 24 | 0.0071 −0.0187 −0.0001 | 3.19 | 15.023 | 46 |
| 252 | O 24 | 0.0035 0.0024 −0.0195 | 3.07 | 14.658 | 40 |
| 253 | O 25 | −0.0200 0.0000 0.0000 | 2.53 | 12.677 | 30 |
| 254 | O 25 | 0.0071 −0.0187 −0.0001 | 3.37 | 16.764 | 33 |
| 255 | O 25 | 0.0035 0.0024 −0.0195 | 5.90 | 29.508 | 36 |
| 256 | O 26 | −0.0200 0.0000 0.0000 | 1.42 | 7.238 | 33 |
| 257 | O 26 | 0.0071 −0.0187 −0.0001 | 5.74 | 28.682 | 30 |
| 258 | O 26 | 0.0035 0.0024 −0.0195 | 4.92 | 24.167 | 33 |
| 259 | O 27 | −0.0200 0.0000 0.0000 | 1.37 | 6.115 | 42 |
| 260 | O 27 | 0.0071 −0.0187 −0.0001 | 3.22 | 15.420 | 36 |
| 261 | O 27 | 0.0035 0.0024 −0.0195 | 2.40 | 12.281 | 33 |
| 262 | O 28 | −0.0200 0.0000 0.0000 | 2.98 | 15.287 | 29 |
| 263 | O 28 | 0.0071 −0.0187 −0.0001 | 2.84 | 13.358 | 36 |
| 264 | O 28 | 0.0035 0.0024 −0.0195 | 2.65 | 12.961 | 37 |
| 265 | O 29 | −0.0200 0.0000 0.0000 | 3.09 | 15.228 | 40 |
| 266 | O 29 | 0.0071 −0.0187 −0.0001 | 2.97 | 13.647 | 41 |
| 267 | O 29 | 0.0035 0.0024 −0.0195 | 2.24 | 11.500 | 33 |
| 268 | O 30 | −0.0200 0.0000 0.0000 | 8.17 | 40.846 | 43 |
| 269 | O 30 | 0.0071 −0.0187 −0.0001 | 2.46 | 11.496 | 37 |
| 270 | O 30 | 0.0035 0.0024 −0.0195 | 3.23 | 15.638 | 41 |
| 271 | O 31 | −0.0200 0.0000 0.0000 | 3.69 | 17.589 | 40 |
| 272 | O 31 | 0.0071 −0.0187 −0.0001 | 4.08 | 19.827 | 36 |
| 273 | O 31 | 0.0035 0.0024 −0.0195 | 3.60 | 17.389 | 43 |
| 274 | O 32 | −0.0200 0.0000 0.0000 | 3.32 | 15.739 | 39 |
| 275 | O 32 | 0.0071 −0.0187 −0.0001 | 3.46 | 17.147 | 36 |
| 276 | O 32 | 0.0035 0.0024 −0.0195 | 3.39 | 15.789 | 41 |
| 277 | O 33 | −0.0200 0.0000 0.0000 | 4.58 | 22.771 | 32 |
| 278 | O 33 | 0.0071 −0.0187 −0.0001 | 3.83 | 18.928 | 42 |
| 279 | O 33 | 0.0035 0.0024 −0.0195 | 10.39 | 52.432 | 41 |
| 280 | O 34 | −0.0200 0.0000 0.0000 | 2.02 | 9.860 | 33 |
| 281 | O 34 | 0.0071 −0.0187 −0.0001 | 2.45 | 12.407 | 31 |
| 282 | O 34 | 0.0035 0.0024 −0.0195 | 3.19 | 15.363 | 37 |
| 283 | O 35 | −0.0200 0.0000 0.0000 | 2.88 | 13.840 | 33 |
| 284 | O 35 | 0.0071 −0.0187 −0.0001 | 2.99 | 15.061 | 33 |
| 285 | O 35 | 0.0035 0.0024 −0.0195 | 2.88 | 14.038 | 33 |
| 286 | O 36 | −0.0200 0.0000 0.0000 | 6.28 | 31.994 | 31 |
| 287 | O 36 | 0.0071 −0.0187 −0.0001 | 8.06 | 39.291 | 30 |
| 288 | O 36 | 0.0035 0.0024 −0.0195 | 3.75 | 18.795 | 33 |
| 289 | P 37 | −0.0200 0.0000 0.0000 | 12.04 | 59.030 | 41 |
| 290 | P 37 | 0.0071 −0.0187 −0.0001 | 11.01 | 55.023 | 40 |
| 291 | P 37 | 0.0035 0.0024 −0.0195 | 12.64 | 61.603 | 40 |
| 292 | P 38 | −0.0200 0.0000 0.0000 | 11.71 | 57.725 | 41 |
| 293 | P 38 | 0.0071 −0.0187 −0.0001 | 12.98 | 65.284 | 32 |
| 294 | P 38 | 0.0035 0.0024 −0.0195 | 11.30 | 56.536 | 33 |
| 295 | P 39 | −0.0200 0.0000 0.0000 | 11.72 | 58.220 | 33 |
| 296 | P 39 | 0.0071 −0.0187 −0.0001 | 11.16 | 55.794 | 34 |
| 297 | P 39 | 0.0035 0.0024 −0.0195 | 12.87 | 62.978 | 42 |
| 298 | P 40 | −0.0200 0.0000 0.0000 | 11.65 | 58.103 | 34 |
| 299 | P 40 | 0.0071 −0.0187 −0.0001 | 13.53 | 68.178 | 33 |
| 300 | P 40 | 0.0035 0.0024 −0.0195 | 11.62 | 57.198 | 42 |
| 301 | Cr 41 | −0.0200 0.0000 0.0000 | 4.95 | 24.397 | 37 |
| 302 | Cr 41 | 0.0071 −0.0187 −0.0001 | 3.73 | 17.856 | 36 |
| 303 | Cr 41 | 0.0035 0.0024 −0.0195 | 3.90 | 19.237 | 31 |
| 304 | Cr 42 | −0.0200 0.0000 0.0000 | 4.78 | 23.472 | 42 |
| 305 | Cr 42 | 0.0071 −0.0187 −0.0001 | 3.85 | 19.370 | 35 |
| 306 | Cr 42 | 0.0035 0.0024 −0.0195 | 3.43 | 16.827 | 38 |
| 307 | Cr 43 | −0.0200 0.0000 0.0000 | 3.85 | 18.296 | 29 |
| 308 | Cr 43 | 0.0071 −0.0187 −0.0001 | 3.86 | 18.768 | 41 |
| 309 | Cr 43 | 0.0035 0.0024 −0.0195 | 4.48 | 21.930 | 42 |
| 310 | Cr 44 | −0.0200 0.0000 0.0000 | 3.64 | 17.892 | 38 |
| 311 | Cr 44 | 0.0071 −0.0187 −0.0001 | 4.47 | 22.031 | 39 |
| 312 | Cr 44 | 0.0035 0.0024 −0.0195 | 4.73 | 22.413 | 37 |
| 313 | Ga 45 | −0.0200 0.0000 0.0000 | 3.70 | 17.878 | 39 |
| 314 | Ga 45 | 0.0071 −0.0187 −0.0001 | 3.55 | 16.900 | 37 |
| 315 | Ga 45 | 0.0035 0.0024 −0.0195 | 2.81 | 13.990 | 35 |
| 316 | Ga 46 | −0.0200 0.0000 0.0000 | 3.29 | 14.545 | 33 |
| 317 | Ga 46 | 0.0071 −0.0187 −0.0001 | 3.99 | 20.637 | 39 |
| 318 | Ga 46 | 0.0035 0.0024 −0.0195 | 4.75 | 21.651 | 38 |
| 319 | Ga 47 | −0.0200 0.0000 0.0000 | 3.10 | 15.055 | 37 |
| 320 | Ga 47 | 0.0071 −0.0187 −0.0001 | 3.13 | 16.024 | 30 |
| 321 | Ga 47 | 0.0035 0.0024 −0.0195 | 3.42 | 17.322 | 33 |
| 322 | Ga 48 | −0.0200 0.0000 0.0000 | 3.57 | 17.425 | 39 |
| 323 | Ga 48 | 0.0071 −0.0187 −0.0001 | 3.75 | 18.191 | 37 |
| 324 | Ga 48 | 0.0035 0.0024 −0.0195 | 3.05 | 14.807 | 37 |
| 325 | Ru 49 | −0.0200 0.0000 0.0000 | 7.48 | 37.092 | 32 |
| 326 | Ru 49 | 0.0071 −0.0187 −0.0001 | 5.34 | 27.460 | 33 |
| 327 | Ru 49 | 0.0035 0.0024 −0.0195 | 5.87 | 29.608 | 38 |
| 328 | Ru 50 | −0.0200 0.0000 0.0000 | 5.60 | 27.506 | 33 |
| 329 | Ru 50 | 0.0071 −0.0187 −0.0001 | 5.68 | 28.013 | 36 |
| 330 | Ru 50 | 0.0035 0.0024 −0.0195 | 5.53 | 27.620 | 34 |
| 331 | Ru 51 | −0.0200 0.0000 0.0000 | 4.76 | 23.825 | 32 |
| 332 | Ru 51 | 0.0071 −0.0187 −0.0001 | 6.44 | 32.104 | 31 |
| 333 | Ru 51 | 0.0035 0.0024 −0.0195 | 5.95 | 28.913 | 40 |
| 334 | Ru 52 | −0.0200 0.0000 0.0000 | 4.16 | 21.686 | 43 |
| 335 | Ru 52 | 0.0071 −0.0187 −0.0001 | 5.35 | 25.231 | 39 |
| 336 | Ru 52 | 0.0035 0.0024 −0.0195 | 6.04 | 30.822 | 33 |
| 337 | Ru 53 | −0.0200 0.0000 0.0000 | 5.94 | 29.191 | 36 |
| 338 | Ru 53 | 0.0071 −0.0187 −0.0001 | 4.43 | 22.668 | 33 |
| 339 | Ru 53 | 0.0035 0.0024 −0.0195 | 4.03 | 19.600 | 41 |
| 340 | Ru 54 | −0.0200 0.0000 0.0000 | 6.11 | 29.909 | 40 |
| 341 | Ru 54 | 0.0071 −0.0187 −0.0001 | 6.10 | 30.380 | 33 |
| 342 | Ru 54 | 0.0035 0.0024 −0.0195 | 5.70 | 27.699 | 42 |
| 343 | Ru 55 | −0.0200 0.0000 0.0000 | 7.75 | 38.193 | 37 |
| 344 | Ru 55 | 0.0071 −0.0187 −0.0001 | 6.42 | 30.849 | 46 |
| 345 | Ru 55 | 0.0035 0.0024 −0.0195 | 5.97 | 29.167 | 34 |
| 346 | Ru 56 | −0.0200 0.0000 0.0000 | 4.77 | 23.500 | 39 |
| 347 | Ru 56 | 0.0071 −0.0187 −0.0001 | 5.86 | 28.737 | 37 |
| 348 | Ru 56 | 0.0035 0.0024 −0.0195 | 5.71 | 28.593 | 32 |
| 349 | Ru 57 | −0.0200 0.0000 0.0000 | 4.57 | 22.972 | 39 |
| 350 | Ru 57 | 0.0071 −0.0187 −0.0001 | 5.99 | 29.106 | 37 |
| 351 | Ru 57 | 0.0035 0.0024 −0.0195 | 5.61 | 28.010 | 34 |
| 352 | Ru 58 | −0.0200 0.0000 0.0000 | 4.09 | 20.727 | 32 |
| 353 | Ru 58 | 0.0071 −0.0187 −0.0001 | 5.03 | 25.059 | 31 |
| 354 | Ru 58 | 0.0035 0.0024 −0.0195 | 5.69 | 28.329 | 35 |
| 355 | Ru 59 | −0.0200 0.0000 0.0000 | 5.86 | 29.475 | 32 |
| 356 | Ru 59 | 0.0071 −0.0187 −0.0001 | 4.26 | 21.667 | 38 |
| 357 | Ru 59 | 0.0035 0.0024 −0.0195 | 4.86 | 23.564 | 37 |
| 358 | Ru 60 | −0.0200 0.0000 0.0000 | 6.07 | 30.575 | 29 |
| 359 | Ru 60 | 0.0071 −0.0187 −0.0001 | 5.74 | 28.778 | 32 |
| 360 | Ru 60 | 0.0035 0.0024 −0.0195 | 5.64 | 27.187 | 36 |

## The run that the report quotes

```
DAV:  27    -0.747427031374E+03   -0.99462E-04   -0.31198E-05 12152   0.195E-02    0.598E-02
DAV:  28    -0.747427051499E+03   -0.20125E-04   -0.18370E-05 10592   0.160E-02    0.770E-02
DAV:  29    -0.747427019654E+03    0.31845E-04   -0.12316E-05 10112   0.123E-02    0.574E-02
DAV:  30    -0.747427053992E+03   -0.34338E-04   -0.80085E-06  9848   0.120E-02    0.830E-02
DAV:  31    -0.747427034919E+03    0.19073E-04   -0.50431E-06  9344   0.918E-03    0.715E-02
DAV:  32    -0.747427048685E+03   -0.13766E-04   -0.32384E-06  9176   0.935E-03    0.819E-02
DAV:  33    -0.747427049360E+03   -0.67544E-06   -0.19394E-06  8912   0.717E-03
   1 F= -.74742705E+03 E0= -.74742705E+03  d E =-.110249E-19  mag=    16.0000
```

```
  FREE ENERGIE OF THE ION-ELECTRON SYSTEM (eV)
  ---------------------------------------------------
  free  energy   TOTEN  =      -747.42704936 eV

  energy  without entropy=     -747.42704936  energy(sigma->0) =     -747.42704936
 POSITION                                       TOTAL-FORCE (eV/Angst)
 -----------------------------------------------------------------------------------
      4.02021      3.11420      8.30186        -0.005383      0.001104      0.004292
      5.28985      1.19841      6.17148        -0.006793     -0.000139     -0.003371
      2.57471      5.68954      7.78629         0.003237     -0.001489     -0.004148
      1.57305     -0.35973      5.53177         0.001391      0.000726     -0.000085
     -1.07482      5.68365      6.07675         0.010028     -0.005517     -0.012618
      0.28622      1.47017      7.76094         0.004646      0.002530     -0.008330
     -1.78973      3.60636      4.46031         0.015434      0.000804     -0.005518
      6.05913      3.94608      2.10337         0.006847     -0.003806      0.007694
      5.93685      1.29634      8.71298        -0.008719     -0.004410     -0.009694
      4.20432      2.28879      0.23017         0.002133      0.001853     -0.004932
      3.99913      3.65681      5.57730         0.001607     -0.004004     -0.001273
      3.62252     -0.77414      6.88016        -0.000177      0.001003     -0.004679
      2.12579      1.76582      4.08260        -0.010329      0.019676     -0.020012
      0.84435      3.64068      6.17706        -0.004317      0.005693     -0.019342
     -1.86337      7.29505      7.90631         0.004449     -0.002467     -0.009404
     -2.51365      7.91234      2.95942         0.002817      0.000274      0.005480
     -0.49106      1.19938      5.33117         0.005388      0.000472     -0.004241
     -1.13768      1.91437      2.68284         0.002959      0.010361      0.012569
      3.22535      7.77997      3.90216         0.002969      0.004549      0.003042
      4.48557      5.94930      1.75285        -0.000077      0.000931      0.000936
      5.06868      2.01296      3.36986         0.007903      0.007754      0.002018
      0.79338      4.35629      1.03866         0.081106     -0.113947      0.228749
      1.37369      2.02654      1.53061        -0.030155      0.141013      0.138658
     -0.51132      6.14276      3.33012         0.004586     -0.011150      0.007909
     -2.74277      8.30501      0.11171        -0.003367     -0.004202     -0.007245
      6.88803     -0.73741      6.58933        -0.002676     -0.000024     -0.001725
      5.16522      5.90515      4.38151         0.001848      0.002028      0.000836
      1.71353      5.88063      4.68895        -0.008758     -0.013625      0.000639
      6.24788      0.01739      1.06707        -0.005188      0.008798     -0.000755
      2.86931      3.93847      2.38878        -0.059490     -0.002598      0.074072
     -0.28602      5.42330      8.55905         0.000603      0.001850      0.000136
      3.22699      0.00530      1.73524         0.001190      0.005360      0.008047
      0.61353      3.62312      3.37764        -0.458368      0.098970      0.712060
     -1.80294      3.28886      7.26571         0.000066      0.000344     -0.006866
     -1.28990      5.93406      0.91875        -0.003653      0.010853      0.007957
     -3.59875      5.55880      7.26185        -0.001220      0.000200     -0.003556
     -1.00820      7.08003      6.70231        -0.001029      0.006455      0.013863
      6.35890      2.85104      3.15844        -0.027034     -0.003687     -0.009208
      1.42727      3.42133      2.17693         0.506384     -0.153710     -1.295238
      3.89765      6.50440      7.67580         0.002044      0.001633      0.008744
     -1.53510      1.32288      6.97245        -0.000410      0.003695      0.012653
     -2.33712      6.00298      2.59844        -0.007049     -0.000377     -0.011332
     -2.89967      4.59800      5.77264        -0.004129      0.001608      0.006755
      0.10699      4.84572      4.70329        -0.049244      0.058029      0.098013
     -0.36481     -0.49082      4.52282        -0.002580     -0.003558     -0.000736
      7.81463      1.02959      1.06978         0.039791      0.001438      0.007350
      2.62101      1.28757      0.28016        -0.020643      0.030036      0.025064
     -2.76455      3.24759      8.91174         0.039546     -0.006426      0.020545
      3.78463      1.71808      5.03864         0.025432     -0.006708     -0.000766
      2.59677     -0.16052      3.71141        -0.001145     -0.001886     -0.008090
      4.14244      4.17932      0.78201        -0.019027     -0.005097     -0.004389
      3.74415      1.25827      7.52563        -0.014901      0.007940     -0.002235
      2.60493      3.66007      7.06423        -0.002612     -0.007956      0.010131
      1.38987      1.66734      5.96487        -0.008719     -0.005865      0.015467
      2.97475      6.42557      0.59477        -0.000818      0.000134      0.006025
      0.20826      3.50471      8.14696        -0.009249     -0.015784      0.053880
      4.89254     -0.58561      5.24373        -0.008545      0.006458      0.000650
      2.92415      5.94501      3.10053         0.007715     -0.003230     -0.014512
      4.98458     -0.01635      2.65769        -0.006534     -0.017350     -0.006878
      0.58986      6.38168      1.52727         0.010220     -0.045560     -0.013058
 -----------------------------------------------------------------------------------
    total drift:                                0.014970      0.015333      0.002790
```

## Frequencies at the wave vectors that the supercell holds, in THz

Further known sources of error: the phonons' missing dipole–dipole term.
